# Phonons of ZnSe in DFT: Zn5SbSe4SCl3

Calculated with VASP (r²SCAN+rVV10) and phonopy.

## The displacements

| Run | Atom | Displacement (Å) | Energy above the undisplaced cell (meV) | Restoring force over displacement (eV/Å²) | Electronic steps |
| --- | --- | --- | --- | --- | --- |
| 1 | Zn 1 | −0.0107 −0.0053 −0.0160 | 1.23 | 5.928 | 15 |
| 2 | Se 21 | −0.0107 −0.0053 −0.0160 | 1.84 | 9.205 | 14 |
| 3 | Zn 1 | 0.0107 0.0053 0.0160 | 1.22 | 6.630 | 14 |
| 4 | Se 21 | 0.0107 0.0053 0.0160 | 1.79 | 8.888 | 15 |

## The run that the report quotes

```
DAV:   8    -0.486171219964E+03    0.13173E-03   -0.24054E-04  5688   0.477E-01    0.184E-02
DAV:   9    -0.486171178158E+03    0.41806E-04   -0.20157E-04  6064   0.332E-01    0.650E-03
DAV:  10    -0.486171192239E+03   -0.14081E-04   -0.10634E-04  4184   0.147E-01    0.559E-03
DAV:  11    -0.486171188717E+03    0.35219E-05   -0.20709E-05  3392   0.143E-01    0.490E-03
DAV:  12    -0.486171183982E+03    0.47349E-05   -0.28183E-06  2632   0.190E-02    0.446E-03
DAV:  13    -0.486171180536E+03    0.34463E-05   -0.40350E-06  3048   0.102E-01    0.116E-03
DAV:  14    -0.486171179428E+03    0.11080E-05   -0.10455E-06  2184   0.423E-02
   1 F= -.48617118E+03 E0= -.48617118E+03  d E =-.545518E-16
```

```
  FREE ENERGIE OF THE ION-ELECTRON SYSTEM (eV)
  ---------------------------------------------------
  free  energy   TOTEN  =      -486.17117943 eV

  energy  without entropy=     -486.17117943  energy(sigma->0) =     -486.17117943
 POSITION                                       TOTAL-FORCE (eV/Angst)
 -----------------------------------------------------------------------------------
     -4.23428    -12.70283    -12.70283        -0.043066     -0.046764     -0.042571
     -4.23428     -9.87998     -9.87998         0.006904     -0.019712     -0.019727
     -4.23428     -7.05713     -7.05713        -0.002766      0.000487      0.001715
     -4.23428     -4.23428     -4.23428        -0.003821      0.006473     -0.001778
     -1.41143     -1.41143     -4.23428        -0.029409      0.025096     -0.031777
     -1.41143     -9.87998     -7.05713        -0.002575      0.008131      0.005820
     -1.41143     -7.05713     -4.23428         0.005223      0.000873     -0.005536
     -1.41143     -4.23428     -1.41143         0.005536     -0.002899      0.004634
     -4.23428     -4.23428     -9.87998         0.007446     -0.000590     -0.002024
     -7.05713     -7.05713     -4.23428        -0.000023      0.000320     -0.009494
     -1.41143     -7.05713     -9.87998         0.003357      0.000024      0.005043
     -1.41143     -4.23428     -7.05713        -0.004253     -0.004332     -0.002651
     -4.23428     -7.05713     -1.41143        -0.001452     -0.004639     -0.002198
      1.41143     -7.05713     -7.05713        -0.000397     -0.000412      0.002144
      1.41143     -4.23428     -4.23428        -0.002791      0.003794      0.001663
     -7.05713     -9.87998     -7.05713        -0.004054      0.004716      0.003107
      1.41143     -4.23428     -9.87998         0.003065      0.002367     -0.003957
     -4.23428     -9.87998     -4.23428         0.003709     -0.001661      0.004375
     -1.41143     -7.05713    -15.52569        -0.004405     -0.004850      0.000846
     -1.41143     -4.23428    -12.70283         0.000570     -0.000806     -0.000760
     -2.83354    -11.29675    -11.30744         0.098957      0.052155      0.146245
     -2.82285     -8.46856     -8.46856         0.000893     -0.009101     -0.009981
     -2.82285     -5.64570     -5.64570        -0.000625     -0.000829     -0.000500
     -2.82285     -2.82285     -2.82285        -0.001913      0.002912     -0.002608
     -5.64570     -8.46856     -0.00000        -0.011213      0.001750     -0.010429
     -0.00000     -8.46856     -5.64570        -0.010146     -0.002855     -0.010313
      0.00000     -5.64570     -2.82285        -0.003271      0.003891      0.000256
     -5.64570     -5.64570     -8.46856         0.000292     -0.000066     -0.000448
     -2.82285     -2.82285     -8.46856        -0.002746     -0.007281     -0.008369
     -5.64570     -5.64570     -2.82285        -0.006859     -0.007367      0.001443
      0.00000     -5.64570     -8.46856         0.000115     -0.000395     -0.000498
      0.00000     -2.82285     -5.64570        -0.000883      0.001470     -0.000717
     -2.82285     -5.64570      0.00000        -0.000676      0.000145     -0.000994
     -2.82285     -8.46856    -14.11426         0.000147      0.004850     -0.004324
     -2.82285     -5.64570    -11.29141        -0.000138     -0.000553     -0.000652
     -5.64570     -8.46856     -5.64570         0.003720      0.000617     -0.002157
      2.82285     -2.82285     -8.46856         0.000077      0.000189     -0.001383
     -2.82285     -8.46856     -2.82285        -0.000449      0.000194      0.000520
      0.00000     -5.64570    -14.11426        -0.004353     -0.004909     -0.000958
     -5.64570    -11.29141     -8.46856         0.002272     -0.000433     -0.001007
 -----------------------------------------------------------------------------------
    total drift:                               -0.000184     -0.000039      0.000183
```

## Frequencies at the wave vectors that the supercell holds, in THz

(0.300, 0.350, 0.450): 1.71 2.13 4.42 6.31 6.38 6.85

(−0.200, 0.100, −0.300): 2.00 2.18 4.13 6.35 6.39 6.99

(0.000, 0.500, −0.500): 2.08 2.08 5.95 6.07 6.47 6.47

(0.200, 0.400, −0.200): 2.34 2.72 4.96 6.02 6.45 6.83

(0.500, 0.250, −0.250): 2.49 2.82 5.48 5.50 6.51 6.84

Further known sources of error: the phonons' missing dipole–dipole term.
